# A search for the voltage window for F1-1: BaCaPb4Br2O5

Its self-consistent runs, the preliminary ones and those for corrections included. Energies and band edges depend on the cutoff and k-points, and different programs and functionals share no zero
| Program | Functional | Cutoff (eV) | Cell | Å³/atom | k-points | Energy (eV) | Pressure (GPa) | Largest force (eV/Å) |
| --- | --- | --- | --- | --- | --- | --- | --- | --- |
| VASP | r2scan+rvv10 (spin) | 500 | Ca1O1 | 13.799 | 16 | −24.02246 |  | 0.0000 |
| VASP | r2scan+rvv10 | 600 | Ca1O1 | 13.624 | 10 | −24.03012 | 0.025 | 0.0000 |
| VASP | r2scan+rvv10 | 600 | Ca1O1 | 13.624 | 35 | −24.03063 | 0.027 | 0.0000 |
| VASP | r2scan+rvv10 (spin) | 500 | Pb2O2 | 21.230 | 15 | −127.69111 |  | 0.1246 |
| VASP | r2scan+rvv10 | 600 | Pb2O2 | 19.862 | 9 | −127.71699 | 0.053 | 0.0000 |
| VASP | r2scan+rvv10 | 600 | Pb2O2 | 19.862 | 39 | −127.71954 | 0.024 | 0.0107 |
| VASP | r2scan+rvv10 (spin) | 500 | Ba8Br12O2 | 33.883 | 4 | −446.03759 |  | 0.0298 |
| VASP | r2scan+rvv10 | 600 | Ba8Br12O2 | 33.075 | 4 | −446.09392 | 0.010 | 0.0030 |
| VASP | r2scan+rvv10 | 600 | Ba8Br12O2 | 33.075 | 9 | −446.09965 | 0.012 | 0.0045 |
| VASP | r2scan+rvv10 (spin) | 500 | Pb26Br12O20 | 25.391 | 4 | −1789.74697 |  | 0.0701 |
| VASP | r2scan+rvv10 | 600 | Pb26Br12O20 | 23.958 | 3 | −1790.13455 | 0.042 | 0.0099 |
| VASP | r2scan+rvv10 | 600 | Pb26Br12O20 | 23.958 | 6 | −1790.12357 | 0.028 | 0.0126 |
| VASP | r2scan+rvv10 (spin) | 500 | Ba2Pb6O8 | 21.251 | 6 | −461.51691 |  | 0.1113 |
| VASP | r2scan+rvv10 | 600 | Ba2Pb6O8 | 20.364 | 4 | −461.57258 | 0.030 | 0.0054 |
| VASP | r2scan+rvv10 | 600 | Ba2Pb6O8 | 20.364 | 12 | −461.59056 | −0.011 | 0.0087 |
| VASP | r2scan+rvv10 (spin) | 500 | Li2Pb8Br2O8 | 21.705 | 6 | −552.95382 |  | 0.1183 |
| VASP | r2scan+rvv10 | 600 | Li2Pb8Br2O8 | 20.546 | 5 | −553.05290 | 0.035 | 0.0059 |
| VASP | r2scan+rvv10 | 600 | Li2Pb8Br2O8 | 20.546 | 12 | −553.06027 | 0.006 | 0.0100 |
